# Thermal expansion and heat capacity: Mn2Zn3Cu2Ni2Cl18, polymorph S1409

The nominal charges in Mn2Zn3Cu2Ni2Cl18 are Mn +2, Zn +2, Cu +2, Ni +2 and Cl -1.

Thermal expansion and heat capacity of polymorph S1409, from harmonic phonons in the learned potential
| At 300 K | Value | Error bar | The bar covers |
| --- | --- | --- | --- |
| Volume expansion, first order (10⁻⁶/K) | 66.7 | ±2.5 | supercell, mesh and strain; the two theories; the overall force ratio to DFT |
| Volume expansion, quasi-harmonic over volume (10⁻⁶/K) | 64.5 | ±2.8 | the two theories; the fit's range; the overall force ratio to DFT |
| Grüneisen parameter, αBV/Cv | 0.77 | ±0.03 | supercell, mesh and strain; the two theories; the overall force ratio to DFT |
| Cp (J/(K mol of atoms)) | 23.70 | ±0.03 | supercell, mesh and strain; the expansion's bar |
| Vibrational entropy (J/(K mol of atoms)) | 32.67 | ±0.12 | supercell, mesh and strain; the overall force ratio to DFT |
| Static bulk modulus (GPa) | 21.3 | ±0.2 | supercell, mesh and strain; the overall force ratio to DFT |
| Bulk modulus, quasi-harmonic over volume (GPa) | 18.8 | ±0.2 | the fit's range; the overall force ratio to DFT |
| Cp (J/(g K)) | 0.538 | ±0.001 | supercell, mesh and strain; the expansion's bar |
| Debye temperature of the hot limit, from the mean square frequency (K) | 358 | not calculated | nothing |

Linear expansion of S1409 at 300 K, to first order (10⁻⁶/K)
| Run | Along a | Along b | Along c | Least principal value | Middle | Greatest |
| --- | --- | --- | --- | --- | --- | --- |
| Main | 11.6 | 20.5 | 29.9 | 11.6 | 23.5 | 31.6 |
| Repeated with other settings | 11.5 | 20.6 | 29.6 | 11.5 | 23.6 | 31.6 |

Against temperature
| T (K) | Volume expansion, first order (10⁻⁶/K) | Volume expansion, quasi-harmonic over volume (10⁻⁶/K) | Cp, first order (J/(g K)) | Bulk modulus, quasi-harmonic over volume (GPa) |
| --- | --- | --- | --- | --- |
| 100 | 48.8 | 48.4 | 0.340 | 20.2 |
| 200 | 62.9 | 61.8 | 0.493 | 19.5 |
| 300 | 66.7 | 64.5 | 0.538 | 18.8 |
| 400 | 68.1 | 64.5 | 0.558 | 18.3 |
| 600 | 69.2 | 61.3 | 0.578 | 17.5 |

Sources of the error bar on the first-order volume expansion of S1409, added in quadrature
| Source | Arithmetic | Change (10⁻⁶/K) |
| --- | --- | --- |
| supercell, mesh and strain | 66.75 − 66.68 | 0.07 |
| the two theories | 64.51 − 66.68 | −2.17 |
| the overall force ratio to DFT | 66.68 × (1.01²/1.04 − 1) | −1.28 |

Limits and warnings
No bar covers anharmonicity beyond the quasi-harmonic level or the functional's error. The test against DFT enters only as overall ratios of the forces in a fixed cell, and strains nothing, so the potential's error can be far over these bars, most of all in the bulk modulus.
The potential has no spins, so magnetic order, its heat capacity and its coupling to the lattice are left out.
In S1409 42% of the rms force at 600 K isn't harmonic, so its values at that temperature and above are rough.
For Zn in S1409 41% of the rms force isn't harmonic at 300 K, so that element's motion is rough from there.
No separate long-range electric term is added to the phonons, so the splitting of longitudinal from transverse optical modes is missing at Γ and rough near it.
Values above room temperature assume that the phase survives.

Wall time and hardware
The relaxation and the phonons at rest, under strain and at each volume, with their tests, in the learned potential, for S1409 (54 atoms in the cell): 36 s on one H100 and 20 CPU cores, both shared with up to five other calculations.
